# Ordering by a cluster expansion and Monte Carlo: Si3SnGeO9

DFT here is VASP in r²SCAN+rVV10.

## The cells

The lattice of Si3SnGeO9 (F1), in its primitive cell (Å, degrees and fractional coordinates), with the shared sites' fillings Si 0.75, Ge 0.25
P-1; a 4.973, b 8.302, c 10.359, α 71.5, β 86.4, γ 87.5
O 0.007 0.821 0.797
O 0.506 0.131 0.110
O 0.350 0.420 0.156
O 0.524 0.351 0.735
O 0.159 0.339 0.948
O 0.841 0.661 0.052
O 0.993 0.179 0.203
O 0.494 0.869 0.890
O 0.650 0.580 0.844
O 0.476 0.649 0.265
O 0.981 0.539 0.307
O 0.019 0.461 0.693
O 0.134 0.123 0.805
O 0.866 0.877 0.195
O 0.608 0.016 0.377
O 0.392 0.984 0.623
O 0.628 0.675 0.570
O 0.372 0.325 0.430
Si/Ge 0.298 0.476 0.295
Si/Ge 0.702 0.524 0.705
Si/Ge 0.259 0.950 0.779
Si/Ge 0.741 0.050 0.221
Si/Ge 0.210 0.317 0.796
Si/Ge 0.790 0.683 0.204
Si/Ge 0.253 0.267 0.104
Si/Ge 0.747 0.733 0.896
Sn 0.684 0.170 0.511
Sn 0.316 0.830 0.489

The last line of VASP's OSZICAR on the fine mesh, in eV for the primitive cell
F1-1, 56 atoms: 1 F= -.60396192E+03 E0= -.60396192E+03  d E =-.570783E-12
O2, 28 atoms: 1 F= -.30194528E+03 E0= -.30194528E+03  d E =-.113539E-29
F1-28, 56 atoms: 1 F= -.60387439E+03 E0= -.60387439E+03  d E =-.768252E-22
O4, 56 atoms: 1 F= -.60386967E+03 E0= -.60386967E+03  d E =-.122098E-25
O5, 28 atoms: 1 F= -.30193301E+03 E0= -.30193301E+03  d E =-.519073E-12
O6, 28 atoms: 1 F= -.30193293E+03 E0= -.30193293E+03  d E =-.155032E-16
O7, 28 atoms: 1 F= -.30192698E+03 E0= -.30192698E+03  d E =-.111046E-15
O8, 56 atoms: 1 F= -.60384577E+03 E0= -.60384577E+03  d E =-.153709E-17
O9, 56 atoms: 1 F= -.60382891E+03 E0= -.60382891E+03  d E =-.322303E-14
O10, 28 atoms: 1 F= -.30191116E+03 E0= -.30191116E+03  d E =-.214634E-20
O11, 28 atoms: 1 F= -.30190745E+03 E0= -.30190745E+03  d E =-.615145E-28
F1-127, 56 atoms: 1 F= -.60381146E+03 E0= -.60381146E+03  d E =-.759529E-12
O13, 28 atoms: 1 F= -.30190195E+03 E0= -.30190195E+03  d E =-.100944E-15
F1-208, 56 atoms: 1 F= -.60378693E+03 E0= -.60378693E+03  d E =-.599423E-19
F1-SQS, 56 atoms: 1 F= -.60378325E+03 E0= -.60378325E+03  d E =-.202496E-31

Orderings in DFT, in meV per atom from the lowest. Those without an earlier name are named O with their rank
| Ordering | Atoms | Space group | Volume (Å³/atom) | Gap in r²SCAN+rVV10 (eV) | DFT | Predicted with it left out |
| --- | --- | --- | --- | --- | --- | --- |
| F1-1 | 56 | P-1 | 14.12 | 3.191 | 0.00 | 1.35 |
| O2 | 28 | P-1 | 14.19 | 3.467 | 1.27 | 1.85 |
| F1-28 | 56 | P1 | 14.13 | 3.328 | 1.56 | 1.77 |
| O4 | 56 | P1 | 14.22 | 3.508 | 1.65 | 1.60 |
| O5 | 28 | P1 | 14.08 | 3.497 | 1.71 | 1.61 |
| O6 | 28 | P-1 | 14.25 | 3.573 | 1.72 | 1.68 |
| O7 | 28 | P1 | 14.15 | 3.333 | 1.93 | 1.04 |
| O8 | 56 | P1 | 14.13 | 3.485 | 2.07 | 2.26 |
| O9 | 56 | P1 | 14.15 | 3.464 | 2.38 | 2.23 |
| O10 | 28 | P1 | 14.13 | 3.377 | 2.49 | 0.78 |
| O11 | 28 | P1 | 14.19 | 3.502 | 2.63 | 2.62 |
| F1-127 | 56 | P1 | 14.08 | 3.478 | 2.69 | 2.71 |
| O13 | 28 | P1 | 14.18 | 3.534 | 2.82 | 2.89 |
| F1-208 | 56 | P1 | 14.14 | 3.498 | 3.12 | 2.98 |
| F1-SQS | 56 | P1 | 14.17 | 3.355 | 3.19 | 3.10 |

## The lowest new orderings as DFT relaxed them

O2: a 4.987, b 8.201, c 10.233, α 72.1, β 86.6, γ 87.4
O 0.002 0.801 0.798
O 0.492 0.144 0.092
O 0.363 0.429 0.154
O 0.491 0.346 0.734
O 0.149 0.360 0.943
O 0.851 0.641 0.056
O 0.999 0.200 0.201
O 0.508 0.857 0.907
O 0.637 0.572 0.845
O 0.509 0.655 0.265
O 0.012 0.555 0.307
O 0.987 0.446 0.692
O 0.108 0.120 0.826
O 0.892 0.881 0.173
O 0.606 0.015 0.377
O 0.394 0.987 0.622
O 0.607 0.665 0.572
O 0.393 0.336 0.427
Si 0.321 0.487 0.293
Si 0.679 0.514 0.706
Ge 0.258 0.942 0.790
Ge 0.742 0.059 0.209
Si 0.186 0.317 0.799
Si 0.814 0.684 0.200
Si 0.251 0.284 0.097
Si 0.749 0.717 0.902
Sn 0.695 0.171 0.513
Sn 0.305 0.830 0.486
Energy 1.27 meV per atom.

O5: a 4.954, b 8.232, c 10.202, α 71.8, β 85.9, γ 87.1
O 0.001 0.824 0.802
O 0.500 0.136 0.090
O 0.375 0.422 0.149
O 0.518 0.350 0.734
O 0.154 0.350 0.941
O 0.832 0.650 0.055
O 0.004 0.195 0.203
O 0.485 0.860 0.896
O 0.657 0.581 0.839
O 0.477 0.673 0.263
O 0.958 0.538 0.313
O 0.013 0.453 0.687
O 0.140 0.122 0.810
O 0.898 0.875 0.182
O 0.595 0.018 0.378
O 0.393 0.976 0.631
O 0.624 0.668 0.566
O 0.376 0.324 0.450
Ge 0.301 0.479 0.301
Si 0.701 0.520 0.701
Si 0.257 0.946 0.786
Ge 0.744 0.056 0.212
Si 0.207 0.317 0.793
Si 0.790 0.686 0.202
Si 0.258 0.276 0.095
Si 0.743 0.729 0.898
Sn 0.697 0.162 0.519
Sn 0.304 0.827 0.491
Energy 1.71 meV per atom.

O6: a 4.946, b 8.303, c 10.290, α 71.3, β 85.7, γ 87.4
O 0.996 0.827 0.799
O 0.521 0.134 0.108
O 0.350 0.420 0.149
O 0.545 0.331 0.738
O 0.174 0.331 0.944
O 0.826 0.670 0.055
O 0.004 0.174 0.200
O 0.479 0.867 0.891
O 0.650 0.580 0.851
O 0.455 0.670 0.261
O 0.938 0.537 0.312
O 0.062 0.464 0.687
O 0.137 0.125 0.800
O 0.863 0.876 0.199
O 0.607 0.025 0.372
O 0.393 0.977 0.627
O 0.642 0.680 0.553
O 0.358 0.321 0.446
Ge 0.281 0.477 0.299
Ge 0.719 0.524 0.700
Si 0.253 0.948 0.780
Si 0.747 0.053 0.219
Si 0.228 0.311 0.794
Si 0.772 0.690 0.205
Si 0.263 0.265 0.100
Si 0.737 0.736 0.899
Sn 0.690 0.168 0.513
Sn 0.310 0.833 0.486
Energy 1.72 meV per atom.

O7: a 4.968, b 8.225, c 10.228, α 72.0, β 86.2, γ 87.1
O 0.002 0.821 0.802
O 0.508 0.127 0.086
O 0.389 0.432 0.156
O 0.502 0.351 0.733
O 0.131 0.361 0.935
O 0.840 0.654 0.053
O 0.986 0.195 0.217
O 0.488 0.860 0.892
O 0.657 0.576 0.842
O 0.505 0.655 0.270
O 0.008 0.545 0.305
O 0.996 0.447 0.684
O 0.135 0.118 0.815
O 0.905 0.873 0.187
O 0.578 0.016 0.378
O 0.380 0.983 0.629
O 0.612 0.671 0.570
O 0.391 0.336 0.433
Si 0.324 0.484 0.297
Si 0.689 0.519 0.703
Si 0.254 0.945 0.786
Ge 0.739 0.051 0.216
Si 0.193 0.317 0.792
Si 0.812 0.682 0.203
Ge 0.253 0.279 0.098
Si 0.745 0.728 0.898
Sn 0.688 0.163 0.515
Sn 0.292 0.827 0.494
Energy 1.93 meV per atom.

O10: a 4.934, b 8.291, c 10.225, α 71.6, β 86.0, γ 87.1
O 0.998 0.834 0.796
O 0.515 0.134 0.107
O 0.358 0.418 0.155
O 0.533 0.353 0.732
O 0.174 0.341 0.943
O 0.840 0.651 0.047
O 0.998 0.183 0.198
O 0.482 0.863 0.896
O 0.656 0.591 0.831
O 0.426 0.673 0.267
O 0.928 0.516 0.326
O 0.028 0.461 0.689
O 0.150 0.129 0.800
O 0.882 0.885 0.190
O 0.614 0.020 0.372
O 0.407 0.973 0.630
O 0.635 0.667 0.558
O 0.368 0.315 0.454
Ge 0.278 0.470 0.308
Si 0.711 0.525 0.697
Si 0.260 0.950 0.782
Si 0.748 0.056 0.217
Si 0.221 0.320 0.791
Ge 0.767 0.686 0.205
Si 0.261 0.269 0.100
Si 0.743 0.736 0.892
Sn 0.704 0.162 0.516
Sn 0.315 0.831 0.487
Energy 2.49 meV per atom.

O11: a 4.957, b 8.289, c 10.226, α 71.6, β 85.6, γ 87.1
O 0.004 0.829 0.785
O 0.523 0.138 0.108
O 0.338 0.419 0.158
O 0.530 0.329 0.732
O 0.173 0.335 0.946
O 0.854 0.654 0.062
O 0.006 0.171 0.200
O 0.459 0.878 0.902
O 0.615 0.573 0.848
O 0.478 0.646 0.266
O 0.983 0.543 0.314
O 0.049 0.465 0.688
O 0.116 0.128 0.801
O 0.856 0.874 0.199
O 0.609 0.025 0.373
O 0.407 0.982 0.630
O 0.632 0.679 0.547
O 0.372 0.329 0.432
Si 0.296 0.477 0.297
Ge 0.704 0.522 0.695
Si 0.249 0.954 0.780
Si 0.747 0.052 0.219
Si 0.216 0.313 0.794
Si 0.791 0.681 0.211
Si 0.261 0.266 0.102
Ge 0.731 0.736 0.899
Sn 0.694 0.176 0.511
Sn 0.307 0.842 0.487
Energy 2.63 meV per atom.

O13: a 4.968, b 8.264, c 10.229, α 71.4, β 85.7, γ 87.3
O 0.999 0.819 0.800
O 0.532 0.131 0.098
O 0.363 0.437 0.155
O 0.528 0.328 0.735
O 0.150 0.351 0.935
O 0.833 0.666 0.057
O 0.987 0.179 0.213
O 0.483 0.861 0.890
O 0.654 0.571 0.854
O 0.484 0.655 0.272
O 0.988 0.547 0.309
O 0.043 0.452 0.678
O 0.130 0.116 0.812
O 0.872 0.878 0.199
O 0.585 0.024 0.369
O 0.379 0.983 0.626
O 0.628 0.683 0.557
O 0.373 0.333 0.432
Si 0.302 0.485 0.298
Ge 0.708 0.519 0.700
Si 0.251 0.944 0.783
Si 0.742 0.052 0.219
Si 0.213 0.309 0.791
Si 0.794 0.687 0.208
Ge 0.260 0.273 0.101
Si 0.741 0.729 0.900
Sn 0.682 0.169 0.510
Sn 0.295 0.833 0.487
Energy 2.82 meV per atom.

## Every temperature

Canonical Monte Carlo (mchammer), cooling 16 boxes of 12×4×4 cells with 1536 shared sites, for about 124 kept sweeps at each temperature. Energies are from the lowest ordering in DFT, and ± is the standard error over the boxes. Vibrations are left out. The random limit has 2.64 meV per atom (± 0.59 over refits, in its height over the lowest ordering's fitted energy), and an entropy of 0.1607 k per atom, from which the rest is integrated. Its error grows on cooling, and can take it below zero
| T (K) | Energy (meV/atom) | Heat capacity (k per shared site) | Entropy (k/atom) | Free energy (meV/atom) |
| --- | --- | --- | --- | --- |
| 40000 | 2.64 ± 0.00 | 0.000 ± 0.000 | 0.1607 | −551.17 |
| 16000 | 2.62 ± 0.00 | 0.000 ± 0.000 | 0.1607 | −218.89 |
| 9000 | 2.60 ± 0.00 | 0.000 ± 0.000 | 0.1606 | −121.98 |
| 6000 | 2.58 ± 0.00 | 0.000 ± 0.000 | 0.1606 | −80.46 |
| 4000 | 2.55 ± 0.00 | 0.001 ± 0.000 | 0.1605 | −52.78 |
| 3000 | 2.52 ± 0.00 | 0.002 ± 0.000 | 0.1604 | −38.95 |
| 2400 | 2.49 ± 0.00 | 0.002 ± 0.000 | 0.1603 | −30.66 |
| 2000 | 2.46 ± 0.00 | 0.004 ± 0.000 | 0.1601 | −25.14 |
| 1700 | 2.43 ± 0.00 | 0.005 ± 0.000 | 0.1600 | −21.00 |
| 1450 | 2.40 ± 0.00 | 0.007 ± 0.000 | 0.1597 | −17.56 |
| 1200 | 2.35 ± 0.00 | 0.009 ± 0.000 | 0.1593 | −14.12 |
| 1050 | 2.31 ± 0.00 | 0.012 ± 0.000 | 0.1589 | −12.06 |
| 900 | 2.26 ± 0.00 | 0.016 ± 0.001 | 0.1583 | −10.01 |
| 780 | 2.21 ± 0.00 | 0.020 ± 0.001 | 0.1576 | −8.38 |
| 680 | 2.15 ± 0.00 | 0.027 ± 0.001 | 0.1566 | −7.03 |
| 600 | 2.09 ± 0.00 | 0.031 ± 0.001 | 0.1556 | −5.95 |
| 520 | 2.02 ± 0.00 | 0.044 ± 0.002 | 0.1540 | −4.88 |
| 450 | 1.94 ± 0.00 | 0.055 ± 0.001 | 0.1520 | −3.96 |
| 390 | 1.85 ± 0.00 | 0.071 ± 0.002 | 0.1496 | −3.18 |
| 340 | 1.75 ± 0.00 | 0.093 ± 0.003 | 0.1465 | −2.54 |
| 300 | 1.65 ± 0.00 | 0.118 ± 0.003 | 0.1427 | −2.04 |
| 260 | 1.50 ± 0.00 | 0.185 ± 0.006 | 0.1367 | −1.56 |
| 225 | 1.29 ± 0.00 | 0.343 ± 0.012 | 0.1266 | −1.16 |
| 214 | 1.18 ± 0.00 | 0.460 ± 0.019 | 0.1206 | −1.04 |
| 205 | 1.06 ± 0.00 | 0.604 ± 0.027 | 0.1138 | −0.95 |
| 195 | 0.90 ± 0.01 | 0.717 ± 0.029 | 0.1046 | −0.86 |
| 188 | 0.77 ± 0.01 | 0.730 ± 0.026 | 0.0970 | −0.80 |
| 179 | 0.59 ± 0.00 | 0.674 ± 0.020 | 0.0857 | −0.73 |
| 170 | 0.45 ± 0.00 | 0.588 ± 0.024 | 0.0760 | −0.66 |
| 162 | 0.34 ± 0.00 | 0.507 ± 0.018 | 0.0685 | −0.61 |
| 154 | 0.25 ± 0.00 | 0.451 ± 0.013 | 0.0616 | −0.57 |
| 145 | 0.16 ± 0.00 | 0.403 ± 0.015 | 0.0546 | −0.52 |
| 137 | 0.08 ± 0.00 | 0.344 ± 0.014 | 0.0481 | −0.49 |
| 125 | −0.01 ± 0.00 | 0.268 ± 0.012 | 0.0402 | −0.44 |
| 105 | −0.14 ± 0.00 | 0.182 ± 0.016 | 0.0273 | −0.38 |
| 90 | −0.20 ± 0.00 | 0.116 ± 0.010 | 0.0198 | −0.35 |
| 75 | −0.25 ± 0.00 | 0.067 ± 0.011 | 0.0132 | −0.33 |
| 62 | −0.27 ± 0.00 | 0.032 ± 0.006 | 0.0095 | −0.32 |
| 50 | −0.28 ± 0.00 | 0.021 ± 0.004 | 0.0068 | −0.31 |
| 40 | −0.29 ± 0.00 | 0.012 ± 0.003 | 0.0053 | −0.30 |

Order of Si/Ge in those boxes. α is the Warren–Cowley parameter of a shell, with its number of neighbours: negative where unlike neighbours are commoner than by chance. The strongest wave's share of the occupations' variance, and the correlation beyond a quarter of the box along each axis (a root mean square), are near 0 without long-range order. Both leave out the order that comes from each element's preference for kinds of site, which the next table has, so they are also 0 in a crystal that is fully ordered in that way
| T (K) | α at 2.98 Å (0.5) | α at 3.02 Å (0.5) | α at 3.03 Å (0.5) | α at 3.05 Å (0.5) | α at 3.10 Å (0.5) | Strongest wave | Far along a | Far along b | Far along c |
| --- | --- | --- | --- | --- | --- | --- | --- | --- | --- |
| 40000 | −0.005 | 0.004 | 0.001 | 0.000 | −0.005 | 0.022 | 0.03 | 0.03 | 0.03 |
| 16000 | −0.001 | 0.003 | −0.006 | 0.005 | 0.006 | 0.022 | 0.03 | 0.03 | 0.03 |
| 9000 | 0.016 | 0.006 | −0.001 | 0.004 | 0.023 | 0.022 | 0.03 | 0.03 | 0.03 |
| 6000 | 0.016 | 0.009 | 0.000 | 0.003 | 0.024 | 0.022 | 0.03 | 0.03 | 0.03 |
| 4000 | 0.029 | 0.019 | −0.003 | 0.002 | 0.030 | 0.022 | 0.03 | 0.03 | 0.03 |
| 3000 | 0.040 | 0.035 | −0.002 | 0.009 | 0.040 | 0.022 | 0.03 | 0.03 | 0.03 |
| 2400 | 0.048 | 0.035 | 0.002 | 0.017 | 0.043 | 0.022 | 0.03 | 0.03 | 0.03 |
| 2000 | 0.063 | 0.042 | −0.001 | 0.012 | 0.060 | 0.022 | 0.03 | 0.03 | 0.03 |
| 1700 | 0.067 | 0.057 | 0.001 | 0.015 | 0.068 | 0.022 | 0.03 | 0.03 | 0.03 |
| 1450 | 0.081 | 0.060 | −0.003 | 0.022 | 0.072 | 0.022 | 0.03 | 0.03 | 0.03 |
| 1200 | 0.093 | 0.061 | 0.010 | 0.027 | 0.096 | 0.022 | 0.03 | 0.03 | 0.03 |
| 1050 | 0.112 | 0.080 | 0.010 | 0.025 | 0.107 | 0.022 | 0.03 | 0.03 | 0.03 |
| 900 | 0.117 | 0.087 | 0.007 | 0.036 | 0.127 | 0.022 | 0.03 | 0.03 | 0.03 |
| 780 | 0.137 | 0.095 | 0.016 | 0.050 | 0.150 | 0.022 | 0.03 | 0.03 | 0.03 |
| 680 | 0.163 | 0.114 | 0.013 | 0.054 | 0.157 | 0.022 | 0.03 | 0.03 | 0.03 |
| 600 | 0.175 | 0.121 | 0.019 | 0.067 | 0.172 | 0.022 | 0.03 | 0.03 | 0.03 |
| 520 | 0.203 | 0.136 | 0.028 | 0.082 | 0.201 | 0.023 | 0.03 | 0.03 | 0.03 |
| 450 | 0.238 | 0.155 | 0.033 | 0.100 | 0.224 | 0.023 | 0.03 | 0.03 | 0.03 |
| 390 | 0.261 | 0.173 | 0.051 | 0.127 | 0.249 | 0.023 | 0.03 | 0.03 | 0.03 |
| 340 | 0.294 | 0.201 | 0.063 | 0.151 | 0.283 | 0.024 | 0.03 | 0.03 | 0.03 |
| 300 | 0.329 | 0.224 | 0.080 | 0.179 | 0.317 | 0.025 | 0.03 | 0.03 | 0.03 |
| 260 | 0.380 | 0.261 | 0.109 | 0.236 | 0.368 | 0.028 | 0.03 | 0.03 | 0.04 |
| 225 | 0.454 | 0.325 | 0.165 | 0.315 | 0.445 | 0.039 | 0.04 | 0.04 | 0.04 |
| 214 | 0.491 | 0.371 | 0.200 | 0.357 | 0.488 | 0.050 | 0.04 | 0.06 | 0.06 |
| 205 | 0.531 | 0.414 | 0.240 | 0.405 | 0.536 | 0.068 | 0.05 | 0.09 | 0.07 |
| 195 | 0.579 | 0.469 | 0.295 | 0.470 | 0.598 | 0.096 | 0.07 | 0.16 | 0.10 |
| 188 | 0.618 | 0.518 | 0.341 | 0.521 | 0.645 | 0.119 | 0.08 | 0.23 | 0.12 |
| 179 | 0.666 | 0.578 | 0.418 | 0.595 | 0.715 | 0.152 | 0.10 | 0.36 | 0.13 |
| 170 | 0.710 | 0.629 | 0.480 | 0.657 | 0.768 | 0.177 | 0.12 | 0.46 | 0.16 |
| 162 | 0.744 | 0.667 | 0.526 | 0.702 | 0.805 | 0.192 | 0.13 | 0.52 | 0.17 |
| 154 | 0.772 | 0.700 | 0.570 | 0.742 | 0.836 | 0.209 | 0.14 | 0.57 | 0.19 |
| 145 | 0.801 | 0.731 | 0.616 | 0.779 | 0.864 | 0.228 | 0.15 | 0.62 | 0.21 |
| 137 | 0.824 | 0.755 | 0.660 | 0.810 | 0.887 | 0.245 | 0.16 | 0.66 | 0.22 |
| 125 | 0.853 | 0.784 | 0.710 | 0.846 | 0.910 | 0.266 | 0.17 | 0.70 | 0.24 |
| 105 | 0.889 | 0.820 | 0.794 | 0.894 | 0.944 | 0.297 | 0.19 | 0.77 | 0.27 |
| 90 | 0.907 | 0.833 | 0.839 | 0.914 | 0.958 | 0.314 | 0.20 | 0.79 | 0.28 |
| 75 | 0.922 | 0.840 | 0.876 | 0.929 | 0.969 | 0.326 | 0.20 | 0.81 | 0.29 |
| 62 | 0.927 | 0.844 | 0.889 | 0.937 | 0.978 | 0.330 | 0.21 | 0.81 | 0.30 |
| 50 | 0.931 | 0.844 | 0.900 | 0.935 | 0.979 | 0.333 | 0.21 | 0.82 | 0.30 |
| 40 | 0.933 | 0.844 | 0.904 | 0.940 | 0.984 | 0.334 | 0.21 | 0.82 | 0.30 |

The three sizes side by side, as 4×4×2 / 6×4×4 / 12×4×4 cells, with about 1947 / 375 / 124 kept sweeps at each temperature. A larger box whose energy stays above a smaller one's may have fallen out of equilibrium, and its entropy is then too high
| T (K) | Energy (meV/atom) | Heat capacity (k per shared site) | Strongest wave of Si/Ge |
| --- | --- | --- | --- |
| 40000 | 2.65 / 2.64 / 2.64 | 0.00 / 0.00 / 0.00 | 0.10 / 0.04 / 0.02 |
| 16000 | 2.63 / 2.62 / 2.62 | 0.00 / 0.00 / 0.00 | 0.10 / 0.04 / 0.02 |
| 9000 | 2.61 / 2.61 / 2.60 | 0.00 / 0.00 / 0.00 | 0.10 / 0.04 / 0.02 |
| 6000 | 2.59 / 2.58 / 2.58 | 0.00 / 0.00 / 0.00 | 0.10 / 0.04 / 0.02 |
| 4000 | 2.57 / 2.55 / 2.55 | 0.00 / 0.00 / 0.00 | 0.10 / 0.04 / 0.02 |
| 3000 | 2.53 / 2.52 / 2.52 | 0.00 / 0.00 / 0.00 | 0.10 / 0.04 / 0.02 |
| 2400 | 2.50 / 2.50 / 2.49 | 0.00 / 0.00 / 0.00 | 0.10 / 0.04 / 0.02 |
| 2000 | 2.47 / 2.46 / 2.46 | 0.00 / 0.00 / 0.00 | 0.10 / 0.04 / 0.02 |
| 1700 | 2.44 / 2.44 / 2.43 | 0.00 / 0.00 / 0.00 | 0.10 / 0.04 / 0.02 |
| 1450 | 2.41 / 2.40 / 2.40 | 0.01 / 0.01 / 0.01 | 0.10 / 0.04 / 0.02 |
| 1200 | 2.36 / 2.35 / 2.35 | 0.01 / 0.01 / 0.01 | 0.10 / 0.04 / 0.02 |
| 1050 | 2.33 / 2.31 / 2.31 | 0.01 / 0.01 / 0.01 | 0.10 / 0.04 / 0.02 |
| 900 | 2.27 / 2.26 / 2.26 | 0.02 / 0.02 / 0.02 | 0.10 / 0.04 / 0.02 |
| 780 | 2.22 / 2.21 / 2.21 | 0.02 / 0.02 / 0.02 | 0.10 / 0.04 / 0.02 |
| 680 | 2.17 / 2.15 / 2.15 | 0.03 / 0.03 / 0.03 | 0.10 / 0.04 / 0.02 |
| 600 | 2.11 / 2.10 / 2.09 | 0.03 / 0.03 / 0.03 | 0.10 / 0.04 / 0.02 |
| 520 | 2.04 / 2.02 / 2.02 | 0.04 / 0.04 / 0.04 | 0.10 / 0.04 / 0.02 |
| 450 | 1.96 / 1.94 / 1.94 | 0.05 / 0.05 / 0.05 | 0.10 / 0.04 / 0.02 |
| 390 | 1.87 / 1.85 / 1.85 | 0.07 / 0.07 / 0.07 | 0.11 / 0.04 / 0.02 |
| 340 | 1.77 / 1.76 / 1.75 | 0.09 / 0.09 / 0.09 | 0.11 / 0.04 / 0.02 |
| 300 | 1.67 / 1.65 / 1.65 | 0.11 / 0.12 / 0.12 | 0.11 / 0.04 / 0.02 |
| 260 | 1.55 / 1.51 / 1.50 | 0.16 / 0.17 / 0.19 | 0.11 / 0.05 / 0.03 |
| 225 | 1.38 / 1.33 / 1.29 | 0.26 / 0.30 / 0.34 | 0.13 / 0.06 / 0.04 |
| 214 | 1.30 / 1.23 / 1.18 | 0.31 / 0.42 / 0.46 | 0.14 / 0.07 / 0.05 |
| 205 | 1.23 / 1.13 / 1.06 | 0.38 / 0.51 / 0.60 | 0.15 / 0.09 / 0.07 |
| 195 | 1.12 / 0.98 / 0.90 | 0.47 / 0.66 / 0.72 | 0.17 / 0.11 / 0.10 |
| 188 | 1.02 / 0.86 / 0.77 | 0.53 / 0.73 / 0.73 | 0.18 / 0.15 / 0.12 |
| 179 | 0.90 / 0.69 / 0.59 | 0.57 / 0.85 / 0.67 | 0.21 / 0.20 / 0.15 |
| 170 | 0.78 / 0.48 / 0.45 | 0.56 / 1.02 / 0.59 | 0.25 / 0.30 / 0.18 |
| 162 | 0.68 / 0.27 / 0.34 | 0.50 / 0.89 / 0.51 | 0.28 / 0.41 / 0.19 |
| 154 | 0.58 / 0.12 / 0.25 | 0.47 / 0.69 / 0.45 | 0.30 / 0.47 / 0.21 |
| 145 | 0.47 / −0.02 / 0.16 | 0.41 / 0.54 / 0.40 | 0.33 / 0.53 / 0.23 |
| 137 | 0.39 / −0.12 / 0.08 | 0.37 / 0.44 / 0.34 | 0.35 / 0.57 / 0.24 |
| 125 | 0.29 / −0.23 / −0.01 | 0.32 / 0.29 / 0.27 | 0.37 / 0.60 / 0.27 |
| 105 | 0.15 / −0.34 / −0.14 | 0.22 / 0.14 / 0.18 | 0.37 / 0.64 / 0.30 |
| 90 | 0.07 / −0.39 / −0.20 | 0.16 / 0.06 / 0.12 | 0.35 / 0.66 / 0.31 |
| 75 | 0.02 / −0.41 / −0.25 | 0.12 / 0.01 / 0.07 | 0.37 / 0.67 / 0.33 |
| 62 | −0.01 / −0.41 / −0.27 | 0.06 / 0.00 / 0.03 | 0.38 / 0.67 / 0.33 |
| 50 | −0.02 / −0.41 / −0.28 | 0.04 / 0.00 / 0.02 | 0.38 / 0.67 / 0.33 |
| 40 | −0.03 / −0.41 / −0.29 | 0.03 / 0.00 / 0.01 | 0.38 / 0.67 / 0.33 |
